# Optical properties: AlAg10B5Se6S8, polymorph F2

The nominal charges in AlAg10B5Se6S8 are Al +3, Ag +1, B +3, Se -2 and S -2.

Optical properties of AlAg10B5Se6S8 in polymorph F2
Structure: F2-1 (P1), 60 atoms, standing for 94% of the weight at 300 K
That share includes any other orderings that were assigned to it
Method: independent electrons in r²SCAN+rVV10, shifted by 0.57 eV to HSE06's gap
Left out: excitons, local fields (not in the ±; a field response has them), transitions that need a phonon, spin–orbit coupling in the spectrum, bands over 22 eV up
Not converged: absorption just above the edge, and so its onset and a film's efficiency
Not converged with the k-mesh: the birefringence


VASP, diagonal of the static dielectric tensor before the shift (principal values and birefringence use the whole tensor)
     E(ev)        X           Y           Z
    0.000000    7.721385    7.680328    7.599023

VASP, HSE06's levels at the band edges (eV)
 k-point     3 :       0.0000    0.5000    0.5000
  band No.  band energies     occupation
    291       3.7022      2.00000
    292       3.8019      2.00000
    293       5.9970      0.00000
    294       6.0847      0.00000
 k-point     1 :       0.0000    0.0000    0.0000
  band No.  band energies     occupation
    291       3.6558      2.00000
    292       3.6847      2.00000
    293       5.5598      0.00000
    294       6.0565      0.00000

Direct transitions in r²SCAN+rVV10, with oscillator strengths f along x, y, z
lowest: 1.289 eV at Γ, (Se p 47% and Ag d 41%) → (Se s 27%, Ag s 27%, Ag d 14% and Se p 12%), f = 0.1709, 0.0313, 0.1077

First and highest prominent peaks of the mean ε₂ below 12 eV
6.16 eV: 7.21, Ag d → B p 11% and Ag d → Se p 9%

Colour of daylight after 10 µm (CIELAB)
after the shift: L* 36, a* 79, b* 62
with no shift: L* 0, a* 0, b* 0

Values (± is the change between k-meshes, and at least the last digit)
Gap in r²SCAN+rVV10 (eV): 1.19
Gap in HSE06 (eV): 1.76 ± 0.05
Least direct gap after the shift (eV): 1.86 ± 0.05
Gap in HSE06 with r²SCAN's spin–orbit change (eV): 1.75 ± 0.05
Mean electronic permittivity after the shift: 6.93 ± 0.10
Most that the missing bands could add to it, by the sum rule: 0.71
Mean permittivity with no shift: 7.66
Mean index at 1064 nm: 2.706 ± 0.027
Birefringence at 1064 nm without local fields: 0.145 ± 0.104
Energy at which absorption first reaches 1 per µm (eV): 2.13 ± 0.06
Absorption 0.5 eV above the least direct gap (1/µm): 4.9 ± 5.9
Exciton's binding in the hydrogen model (meV): 69
Exciton's radius in the hydrogen model (Å): 15.1
Ideal solar efficiency of a 500 nm film (%): 16.1 ± 1.1
Solar limit of a perfect absorber with the same gap (%): 28.0 ± 1.0



Wall time and hardware
Rough PBE steps, only to start the orbitals (for the spectrum), in VASP at 600 eV, 60 atoms of F2-1 (P1), 8 k-points, 348 bands: 882 s on 16 CPU cores (AMD EPYC)
r²SCAN+rVV10, self-consistent (for the spectrum), in VASP at 600 eV, 60 atoms of F2-1 (P1), 8 k-points, 348 bands: 1124 s on 16 CPU cores (AMD EPYC)
r²SCAN+rVV10, dielectric function at the held density (for the spectrum), in VASP at 600 eV, 60 atoms of F2-1 (P1), 1 k-point, 624 bands: 215 s on 16 CPU cores (AMD EPYC)
r²SCAN+rVV10, dielectric function at the held density (for the spectrum), in VASP at 600 eV, 60 atoms of F2-1 (P1), 6 k-points, 624 bands: 996 s on 16 CPU cores (AMD EPYC)
r²SCAN+rVV10, dipoles at single k-points at the held density (for the spectrum), in VASP at 600 eV, 60 atoms of F2-1 (P1), 3 k-points, 368 bands: 1115 s on 16 CPU cores (AMD EPYC)
Rough PBE steps, only to start the orbitals (for HSE06's gap), in VASP at 500 eV, 60 atoms of F2-1 (P1), 2 k-points, 346 bands: 54 s on 16 CPU cores (AMD EPYC)
r²SCAN, self-consistent (for HSE06's gap), in VASP at 500 eV, 60 atoms of F2-1 (P1), 2 k-points, 346 bands: 77 s on 16 CPU cores (AMD EPYC)
r²SCAN, continued with the band edges' points (for HSE06's gap), in VASP at 500 eV, 60 atoms of F2-1 (P1), 3 k-points, 348 bands: 167 s on 16 CPU cores (AMD EPYC)
HSE06, self-consistent from converged r²SCAN orbitals (for HSE06's gap), in VASP at 500 eV, 60 atoms of F2-1 (P1), 3 k-points, 320 bands: 1238 s on 16 CPU cores (AMD EPYC)
Rough PBE steps, only to start the orbitals (for the error bar of HSE06's gap), in VASP at 500 eV, 60 atoms of F2-1 (P1), 1 k-point, 348 bands: 85 s on 16 CPU cores (Intel(R) Xeon(R) Processor)
r²SCAN, self-consistent (for the error bar of HSE06's gap), in VASP at 500 eV, 60 atoms of F2-1 (P1), 1 k-point, 348 bands: 138 s on 16 CPU cores (Intel(R) Xeon(R) Processor)
r²SCAN, continued with the band edges' points (for the error bar of HSE06's gap), in VASP at 500 eV, 60 atoms of F2-1 (P1), 2 k-points, 346 bands: 276 s on 16 CPU cores (Intel(R) Xeon(R) Processor)
HSE06, self-consistent from converged r²SCAN orbitals (for the error bar of HSE06's gap), in VASP at 500 eV, 60 atoms of F2-1 (P1), 2 k-points, 320 bands: 579 s on 16 CPU cores (Intel(R) Xeon(R) Processor)
Rough PBE steps, only to start the orbitals (for the spin–orbit change), in VASP at 500 eV, 60 atoms of F2-1 (P1), 2 k-points, 346 bands: 89 s on 16 CPU cores (AMD EPYC)
r²SCAN, self-consistent (for the spin–orbit change), in VASP at 500 eV, 60 atoms of F2-1 (P1), 2 k-points, 346 bands: 112 s on 16 CPU cores (AMD EPYC)
r²SCAN, continued with the band edges' points (for the spin–orbit change), in VASP at 500 eV, 60 atoms of F2-1 (P1), 3 k-points, 348 bands: 186 s on 16 CPU cores (AMD EPYC)
Rough PBE steps, only to start the orbitals of spinors (for the spin–orbit change), in VASP at 500 eV, 60 atoms of F2-1 (P1), 2 k-points, 692 bands: 399 s on 16 CPU cores (AMD EPYC)
r²SCAN with spin–orbit coupling, self-consistent (for the spin–orbit change), in VASP at 500 eV, 60 atoms of F2-1 (P1), 2 k-points, 692 bands: 703 s on 16 CPU cores (AMD EPYC)
r²SCAN with spin–orbit coupling, continued with the band edges' points (for the spin–orbit change), in VASP at 500 eV, 60 atoms of F2-1 (P1), 3 k-points, 692 bands: 1010 s on 16 CPU cores (AMD EPYC)

Further known sources of error: the limited number of empty bands.
